# Phonons of S1 in DFT: Cs2SrRhCl7

Calculated with VASP (r²SCAN+rVV10) and phonopy.

## The displacements

| Run | Atom | Displacement (Å) | Energy above the undisplaced cell (meV) | Restoring force over displacement (eV/Å²) | Electronic steps |
| --- | --- | --- | --- | --- | --- |
| 1 | Cl 1 | 0.0000 −0.0200 0.0000 | 0.48 | 2.382 | 14 |
| 2 | Cl 1 | 0.0176 0.0095 −0.0000 | 0.64 | 3.496 | 14 |
| 3 | Cl 1 | −0.0042 −0.0094 0.0172 | 1.56 | 7.836 | 11 |
| 4 | Cl 5 | 0.0000 −0.0200 0.0000 | 1.29 | 6.526 | 14 |
| 5 | Cl 5 | 0.0176 0.0095 −0.0000 | 0.99 | 4.270 | 10 |
| 6 | Cl 5 | −0.0042 −0.0094 0.0172 | 0.56 | 3.010 | 13 |
| 7 | Cl 9 | 0.0000 −0.0200 0.0000 | 0.47 | 2.543 | 12 |
| 8 | Cl 9 | 0.0176 0.0095 −0.0000 | 0.37 | 1.865 | 13 |
| 9 | Cl 9 | −0.0042 −0.0094 0.0172 | 1.47 | 7.858 | 16 |
| 10 | Cl 17 | 0.0000 −0.0200 0.0000 | 1.16 | 6.482 | 13 |
| 11 | Cl 17 | 0.0176 0.0095 −0.0000 | 1.56 | 8.547 | 14 |
| 12 | Cl 17 | −0.0042 −0.0094 0.0172 | 0.81 | 4.319 | 13 |
| 13 | Cl 29 | 0.0000 −0.0200 0.0000 | 1.29 | 6.123 | 15 |
| 14 | Cl 29 | 0.0176 0.0095 −0.0000 | 0.62 | 4.194 | 12 |
| 15 | Cl 29 | −0.0042 −0.0094 0.0172 | 0.65 | 2.995 | 11 |
| 16 | Cl 33 | 0.0000 −0.0200 0.0000 | 1.36 | 6.108 | 14 |
| 17 | Cl 33 | 0.0176 0.0095 −0.0000 | 0.53 | 4.220 | 14 |
| 18 | Cl 33 | −0.0042 −0.0094 0.0172 | 0.81 | 3.561 | 14 |
| 19 | Cl 37 | 0.0000 −0.0200 0.0000 | 0.62 | 3.207 | 11 |
| 20 | Cl 37 | 0.0176 0.0095 −0.0000 | 0.20 | 1.058 | 14 |
| 21 | Cl 37 | −0.0042 −0.0094 0.0172 | 0.97 | 4.783 | 13 |
| 22 | Sr 57 | 0.0000 −0.0200 0.0000 | 0.98 | 4.758 | 14 |
| 23 | Sr 57 | 0.0176 0.0095 −0.0000 | 0.73 | 3.500 | 13 |
| 24 | Sr 57 | −0.0042 −0.0094 0.0172 | 1.13 | 5.448 | 12 |
| 25 | Rh 65 | 0.0000 −0.0200 0.0000 | 4.06 | 20.196 | 13 |
| 26 | Rh 65 | 0.0176 0.0095 −0.0000 | 4.19 | 20.740 | 40 |
| 27 | Rh 65 | −0.0042 −0.0094 0.0172 | 4.17 | 20.751 | 14 |
| 28 | Cs 73 | 0.0000 −0.0200 0.0000 | 0.32 | 1.562 | 14 |
| 29 | Cs 73 | 0.0176 0.0095 −0.0000 | 0.48 | 2.506 | 40 |
| 30 | Cs 73 | −0.0042 −0.0094 0.0172 | 0.24 | 1.730 | 11 |
| 31 | Cs 81 | 0.0000 −0.0200 0.0000 | 0.38 | 2.013 | 14 |
| 32 | Cs 81 | 0.0176 0.0095 −0.0000 | 0.29 | 1.142 | 40 |
| 33 | Cs 81 | −0.0042 −0.0094 0.0172 | 0.49 | 2.677 | 18 |
| 34 | Cl 1 | 0.0000 0.0200 0.0000 | 0.48 | 2.389 | 14 |
| 35 | Cl 1 | −0.0176 −0.0095 0.0000 | 0.78 | 3.519 | 11 |
| 36 | Cl 1 | 0.0042 0.0094 −0.0172 | 1.68 | 8.396 | 12 |
| 37 | Cl 5 | 0.0000 0.0200 0.0000 | 1.26 | 6.230 | 11 |
| 38 | Cl 5 | −0.0176 −0.0095 0.0000 | 0.71 | 4.288 | 14 |
| 39 | Cl 5 | 0.0042 0.0094 −0.0172 | 0.65 | 3.027 | 13 |
| 40 | Cl 9 | 0.0000 0.0200 0.0000 | 0.55 | 2.553 | 11 |
| 41 | Cl 9 | −0.0176 −0.0095 0.0000 | 0.40 | 1.912 | 11 |
| 42 | Cl 9 | 0.0042 0.0094 −0.0172 | 1.59 | 7.445 | 13 |
| 43 | Cl 17 | 0.0000 0.0200 0.0000 | 1.38 | 6.195 | 14 |
| 44 | Cl 17 | −0.0176 −0.0095 0.0000 | 2.01 | 9.298 | 14 |
| 45 | Cl 17 | 0.0042 0.0094 −0.0172 | 0.91 | 4.258 | 13 |
| 46 | Cl 29 | 0.0000 0.0200 0.0000 | 1.22 | 6.343 | 11 |
| 47 | Cl 29 | −0.0176 −0.0095 0.0000 | 1.04 | 4.098 | 14 |
| 48 | Cl 29 | 0.0042 0.0094 −0.0172 | 0.55 | 2.987 | 13 |
| 49 | Cl 33 | 0.0000 0.0200 0.0000 | 1.15 | 6.390 | 12 |
| 50 | Cl 33 | −0.0176 −0.0095 0.0000 | 1.15 | 4.161 | 11 |
| 51 | Cl 33 | 0.0042 0.0094 −0.0172 | 0.65 | 3.664 | 11 |
| 52 | Cl 37 | 0.0000 0.0200 0.0000 | 0.65 | 3.141 | 11 |
| 53 | Cl 37 | −0.0176 −0.0095 0.0000 | 0.21 | 1.020 | 16 |
| 54 | Cl 37 | 0.0042 0.0094 −0.0172 | 0.95 | 4.828 | 11 |
| 55 | Sr 57 | 0.0000 0.0200 0.0000 | 0.94 | 4.828 | 14 |
| 56 | Sr 57 | −0.0176 −0.0095 0.0000 | 0.68 | 3.484 | 14 |
| 57 | Sr 57 | 0.0042 0.0094 −0.0172 | 1.06 | 5.509 | 13 |
| 58 | Rh 65 | 0.0000 0.0200 0.0000 | 4.03 | 20.220 | 14 |
| 59 | Rh 65 | −0.0176 −0.0095 0.0000 | 4.11 | 20.704 | 40 |
| 60 | Rh 65 | 0.0042 0.0094 −0.0172 | 4.10 | 20.600 | 16 |
| 61 | Cs 73 | 0.0000 0.0200 0.0000 | 0.31 | 1.574 | 14 |
| 62 | Cs 73 | −0.0176 −0.0095 0.0000 | 0.53 | 2.495 | 40 |
| 63 | Cs 73 | 0.0042 0.0094 −0.0172 | 0.46 | 1.735 | 14 |
| 64 | Cs 81 | 0.0000 0.0200 0.0000 | 0.43 | 2.003 | 13 |
| 65 | Cs 81 | −0.0176 −0.0095 0.0000 | 0.18 | 1.145 | 40 |
| 66 | Cs 81 | 0.0042 0.0094 −0.0172 | 0.59 | 2.684 | 14 |

## The run that the report quotes

```
DAV:   8    -0.125970041255E+04   -0.15858E-03   -0.49990E-04  1280   0.503E-02    0.346E-01
DAV:   9    -0.125970043426E+04   -0.21708E-04   -0.44196E-04  1416   0.591E-02    0.438E-01
DAV:  10    -0.125970041683E+04    0.17429E-04   -0.47101E-05  1040   0.151E-02    0.344E-01
DAV:  11    -0.125970040751E+04    0.93276E-05   -0.24758E-05   968   0.866E-03    0.223E-01
DAV:  12    -0.125970040171E+04    0.57999E-05   -0.41209E-05  1216   0.117E-02    0.657E-02
DAV:  13    -0.125970040460E+04   -0.28926E-05   -0.65771E-06   696   0.696E-03    0.157E-02
DAV:  14    -0.125970040526E+04   -0.65804E-06   -0.37415E-06   624   0.646E-03
   1 F= -.12597004E+04 E0= -.12597004E+04  d E =-.390328E-19
```

```
  FREE ENERGIE OF THE ION-ELECTRON SYSTEM (eV)
  ---------------------------------------------------
  free  energy   TOTEN  =     -1259.70040526 eV

  energy  without entropy=    -1259.70040526  energy(sigma->0) =    -1259.70040526
 POSITION                                       TOTAL-FORCE (eV/Angst)
 -----------------------------------------------------------------------------------
      1.76092    -12.69137     12.96651         0.003390      0.040388      0.000628
      8.49187    -12.69137     12.95807         0.003422     -0.000037      0.002575
      1.76092     -5.44073     12.96651         0.003506     -0.000564      0.002642
      8.49187     -5.44073     12.95807         0.003472     -0.000058      0.002835
      0.05282    -11.00200     10.68573        -0.057320      0.089643      0.006380
      6.78377    -11.00200     10.67728        -0.011790      0.003139      0.000303
      0.05282    -18.25265     10.68573        -0.008296      0.000026      0.000228
      6.78377     -3.75135     10.67728        -0.009259      0.001901      0.000196
      1.63639    -12.64510      8.26356         0.001513      0.034028      0.001183
      8.36733    -12.64510      8.25512         0.001523     -0.002233      0.002414
      1.63639     -5.39445      8.26356         0.001570     -0.002967      0.002433
      8.36733     -5.39445      8.25512         0.001602     -0.002176      0.002454
      3.38970     -7.37668      2.60120         0.008978      0.001265     -0.000188
     10.12065     -7.37668      2.59276         0.008703      0.000810     -0.000172
      3.38970     -0.12603      2.60120         0.008837      0.000706     -0.000389
     10.12065     -0.12603      2.59276         0.008714      0.000789     -0.000176
      3.38162    -11.00663     10.60821         0.063058      0.083403      0.006913
     10.11256    -11.00663     10.59976         0.014676     -0.004585      0.002955
      3.38162     -3.75598     10.60821         0.013837     -0.006429      0.003037
     10.11256     -3.75598     10.59976         0.017386     -0.003217      0.003057
      1.68160     -9.06605      0.32042        -0.003815     -0.000312     -0.001640
      8.41255     -9.06605      0.31197        -0.003143     -0.000347     -0.001888
      1.68160     -1.81540      0.32042        -0.003136     -0.000425     -0.003797
      8.41255     -1.81540      0.31197        -0.003878     -0.000347     -0.003454
      0.06091     -7.38130      2.67872        -0.014477     -0.005407     -0.003081
      6.79185     -7.38130      2.67028        -0.014648     -0.005122     -0.003149
      0.06091    -14.63195      2.67872        -0.014453     -0.005443     -0.003162
      6.79185     -0.13066      2.67028        -0.014411     -0.005575     -0.003329
      3.39899    -10.70023      2.65091         0.011213      0.001283      0.001527
     10.12994      3.80107      2.64247         0.011268      0.001407      0.001201
      3.39899     -3.44958      2.65091         0.011127      0.001758      0.001200
     10.12994     -3.44958      2.64247         0.011316      0.001476      0.001223
      3.39113    -14.31876     10.55486        -0.027123      0.087013     -0.001077
     10.12207      0.18254     10.54641         0.014167      0.006316      0.002086
      3.39113     -7.06811     10.55486         0.015167      0.004405      0.001959
     10.12207     -7.06811     10.54641         0.011713      0.007706      0.002018
     -1.65072    -10.39434      6.99122         0.001356     -0.000319     -0.000024
      5.08023    -10.39434      6.98278         0.000510     -0.000453      0.000156
     -1.65072    -17.64499      6.99122         0.000687     -0.001074     -0.001363
      5.08023     -3.14369      6.98278         0.001376     -0.001059     -0.001372
      0.04353    -14.32555     10.63602         0.030658      0.082968     -0.006150
      6.77448    -14.32555     10.62757        -0.008067      0.003687     -0.001191
      0.04353     -7.07491     10.63602        -0.011558      0.000307     -0.001261
      6.77448     -7.07491     10.62757        -0.010800      0.002112     -0.001154
      0.05140    -10.69344      2.73207        -0.014608      0.005337     -0.001657
      6.78234    -10.69344      2.72363        -0.014557      0.005304     -0.001567
      0.05140     -3.44279      2.73207        -0.014575      0.005362     -0.001825
      6.78234     -3.44279      2.72363        -0.014358      0.005763     -0.001829
      5.09324    -14.01966      6.29571        -0.001146     -0.000327      0.000323
     11.82419      0.48163      6.28726        -0.001135     -0.001104      0.000666
      5.09324     -6.76902      6.29571        -0.001352     -0.001087      0.000736
     11.82419     -6.76902      6.28726        -0.001100     -0.000258      0.000519
      1.80614     -9.01978      5.02337        -0.001345     -0.002099     -0.001397
      8.53708     -9.01978      5.01492        -0.001535     -0.002155     -0.002126
      1.80614     -1.76913      5.02337        -0.001483     -0.002041     -0.003626
      8.53708     -1.76913      5.01492        -0.001273     -0.002115     -0.002960
     -1.60314    -12.61094      8.81665        -0.002150     -0.010104     -0.002379
      5.12780    -12.61094      8.80820        -0.001656     -0.010275     -0.002361
     -1.60314     -5.36029      8.81665        -0.001910      0.002469     -0.002158
      5.12780     -5.36029      8.80820        -0.001915      0.002421     -0.002153
      5.04567     -8.98561      4.47028         0.002025      0.001266      0.001464
     11.77661     -8.98561      4.46184         0.001808      0.001114      0.002531
      5.04567     -1.73496      4.47028         0.001714      0.001035      0.002779
     11.77661     -1.73496      4.46184         0.001985      0.001408      0.001701
      1.71494    -12.64617     10.63523        -0.002805     -0.403721     -0.000449
      8.44589    -12.66617     10.62679        -0.002461     -0.003756     -0.001646
      1.71494     -5.41552     10.63523        -0.002384      0.002421     -0.001475
      8.44589     -5.41552     10.62679        -0.002258     -0.003569     -0.001325
      1.72758     -9.04085      2.65170         0.002516      0.000308      0.000437
      8.45853     -9.04085      2.64325         0.002748      0.000090      0.000815
      1.72758     -1.79020      2.65170         0.002763      0.000159      0.003220
      8.45853     -1.79020      2.64325         0.002383      0.000282      0.002013
      1.76857     -9.04621     13.15080         0.001154      0.002286      0.010281
      8.49952     -9.04621     13.14236         0.001840      0.000532      0.006992
      1.76857    -16.29685     13.15080         0.001166      0.002146      0.003866
      8.49952     -1.79556     13.14236         0.000481      0.000482      0.007081
      1.67395    -12.67153      0.13613        -0.001250      0.000790     -0.007054
      8.40490      1.82977      0.12768        -0.001222      0.000853     -0.007049
      1.67395     -5.42088      0.13613        -0.001304     -0.002287     -0.007023
      8.40490     -5.42088      0.12768        -0.001211     -0.002139     -0.007034
      1.77602    -12.68390      4.97334        -0.002496     -0.001181      0.001718
      8.50696      1.81740      4.96489        -0.002472     -0.001103      0.001721
      1.77602     -5.43325      4.97334        -0.002524     -0.001068      0.001703
      8.50696     -5.43325      4.96489        -0.002536     -0.001434      0.001749
      1.66651     -9.05858      8.31359         0.002390      0.001656     -0.005474
      8.39745     -9.05858      8.30515         0.003218     -0.000968     -0.001759
      1.66651    -16.30922      8.31359         0.002538      0.001924      0.002011
      8.39745     -1.80793      8.30515         0.001720     -0.001004     -0.001590
 -----------------------------------------------------------------------------------
    total drift:                                0.001985      0.001986      0.000791
```

## Frequencies at the wave vectors that the supercell holds, in THz

(0.500, 0.000, 0.000): 0.66 0.67 0.72 0.87 1.09 1.12 1.26 1.33 1.53 1.67 1.70 1.80 1.83 1.98 2.04 2.09 2.10 2.14 2.17 2.29 2.36 2.45 2.56 2.60 2.68 2.78 3.08 3.17 3.29 3.41 3.56 3.94 4.11 4.14 4.50 4.50 4.72 4.77 4.99 5.05 5.15 5.22 5.43 5.45 5.52 5.52 5.70 5.74 6.00 6.11 6.16 6.19 6.32 6.88 8.43 8.43 8.55 8.55 9.05 9.05 9.13 9.13 9.60 9.63 9.83 9.84

(0.250, 0.500, 0.500): 0.78 0.78 1.13 1.13 1.33 1.33 1.48 1.48 1.54 1.54 1.67 1.67 1.74 1.74 1.94 1.94 2.06 2.06 2.21 2.21 2.25 2.25 2.39 2.39 2.83 2.83 2.92 2.92 3.48 3.48 3.62 3.62 4.03 4.03 4.60 4.60 4.67 4.67 5.01 5.01 5.20 5.20 5.46 5.46 5.67 5.67 5.89 5.89 5.97 5.97 6.23 6.23 6.58 6.58 8.40 8.40 8.48 8.48 9.08 9.08 9.40 9.40 9.51 9.51 9.75 9.75

Further known sources of error: the electrons' incomplete convergence; the phonons' missing dipole–dipole term.
